# Charges and bonding: Sn2B2OF8, polymorph S1

Calculated with VASP (r²SCAN+rVV10, r²SCAN and HSE06).

The nominal charges in Sn2B2OF8 are Sn +2, B +3, O -2 and F -1.

Charges and bonding of Sn2B2OF8 in polymorph S1
Structure: S1 (P1), 13 atoms
Method: Bader basins of the density in r²SCAN with rVV10, by critic2

Bader charges (e) and basin volumes (Å³), as each element's mean (± is the change with lighter settings and to HSE06, and at least 0.01)
Sn: +1.65 ± 0.03, nominal charge +2, volume 21.0, sites from +1.62 to +1.68
B: +2.49 ± 0.02, nominal charge +3, volume 1.1
O: -1.57 ± 0.01, nominal charge -2, volume 12.9
F: -0.84 ± 0.01, nominal charge -1, volume 13.6, sites from -0.86 to -0.78
Nominal charges are assumed with the formula, for every polymorph alike, and need not be this structure's oxidation states

Hirshfeld charges (e), as each element's mean
Sn +0.56, B +0.23, O -0.24, F -0.17

Least density on the line between neighbours (e/Å³), as a mean, with their mean distance and the ELF there
B–O: 1.17 at 1.45 Å, ELF 0.73
B–F: 1.11 at 1.41 Å, ELF 0.63
Sn–O: 0.42 at 2.27 Å, ELF 0.19
Sn–F: 0.39 at 2.25 Å, ELF 0.14
Only the outer shell of B counts in this ELF, which raises it beside that element even where a bond is ionic. A high value there doesn't show covalent bonding.

Range of the smooth density's electrostatic energy at the nuclei, among each element's sites (eV; not core levels: no exchange, correlation or one-centre terms)
Sn 0.22, B 0.01, O 0.00, F 0.49

Wall time and hardware
Rough PBE steps, only to start the orbitals (for the charges), in VASP at 600 eV, 13 atoms of S1 (P1), 52 k-points, 60 bands: 43 s on 16 CPU cores (AMD EPYC)
r²SCAN+rVV10, self-consistent (for the charges), in VASP at 600 eV, 13 atoms of S1 (P1), 52 k-points, 60 bands: 129 s on 16 CPU cores (AMD EPYC)
r²SCAN+rVV10, ELF of converged orbitals (for the charges), in VASP at 600 eV, 13 atoms of S1 (P1), 52 k-points, 60 bands: 5 s on 16 CPU cores (AMD EPYC)
Rough PBE steps, only to start the orbitals (for the charges' error bars), in VASP at 500 eV, 13 atoms of S1 (P1), 8 k-points, 64 bands: 12 s on 16 CPU cores (AMD EPYC)
r²SCAN, self-consistent (for the charges' error bars), in VASP at 500 eV, 13 atoms of S1 (P1), 8 k-points, 64 bands: 21 s on 16 CPU cores (AMD EPYC)
HSE06, self-consistent from converged r²SCAN orbitals (for the charges' error bars), in VASP at 500 eV, 13 atoms of S1 (P1), 8 k-points, 56 bands: 271 s on 16 CPU cores (AMD EPYC)
Bader basins in critic2, 13 atoms of S1 (P1), grid 72×96×96: 1.9 s with 16 CPU threads (AMD EPYC)
Hirshfeld charges in critic2, 13 atoms of S1 (P1), grid 72×96×96: 5.2 s with 16 CPU threads (AMD EPYC)
